# A search for spin spirals for S469: Mn2Zn3Cu2Ni2Cl18

Its self-consistent runs. A gap that is reported also takes in k-points off these meshes
| Program | Functional | Cutoff (eV) | Cell | Å³/atom | k-points | Energy (eV) | Band edges on its mesh (eV) | Pressure (GPa) | Largest force (eV/Å) |
| --- | --- | --- | --- | --- | --- | --- | --- | --- | --- |
| Our DFT code | r2scan+rvv10 (spin) | 500 | Cu4Zn6Ni4Mn4Cl36 | 20.916 | 31 | −124506.35045 | 4.5976 5.3036 | −0.018 | 0.0448 |
| Our DFT code | r2scan+rvv10 (spin) | 500 | Cu4Zn6Ni4Mn4Cl36 | 20.916 | 31 | −124506.29455 | 4.5735 5.2769 | −0.007 | 0.0644 |
| Our DFT code | r2scan+rvv10 (spin) | 500 | Cu4Zn6Ni4Mn4Cl36 | 20.916 | 31 | −124506.29211 | 4.5998 5.2656 | −0.002 | 0.0534 |
| Our DFT code | r2scan+rvv10 (spin) | 500 | Cu4Zn6Ni4Mn4Cl36 | 20.916 | 31 | −124506.31462 | 4.5806 5.3064 | −0.012 | 0.0555 |
| Our DFT code | r2scan+rvv10 (spin) | 500 | Cu4Zn6Ni4Mn4Cl36 | 20.916 | 31 | −124506.25689 | 4.5831 5.2969 | 0.015 | 0.0603 |
| Our DFT code | r2scan+rvv10 (spin) | 500 | Cu4Zn6Ni4Mn4Cl36 | 20.916 | 31 | −124506.28734 | 4.5931 5.2994 | 0.021 | 0.0645 |
| Our DFT code | r2scan+rvv10 (spin) | 500 | Cu4Zn6Ni4Mn4Cl36 | 20.916 | 31 | −124506.28948 | 4.5815 5.2767 | −0.000 | 0.0493 |
| Our DFT code | r2scan+rvv10 (spin) | 500 | Cu4Zn6Ni4Mn4Cl36 | 20.916 | 31 | −124506.27876 | 4.5803 5.3055 | 0.010 | 0.0628 |
| Our DFT code | r2scan+rvv10 (spin) | 500 | Cu4Zn6Ni4Mn4Cl36 | 20.916 | 31 | −124506.28406 | 4.5973 5.3006 | −0.001 | 0.0605 |
| Our DFT code | r2scan+rvv10 (spin) | 500 | Cu4Zn6Ni4Mn4Cl36 | 20.916 | 31 | −124506.32138 | 4.5959 5.2964 | −0.005 | 0.0558 |
| Our DFT code | r2scan+rvv10 (spin) | 500 | Cu4Zn6Ni4Mn4Cl36 | 20.916 | 31 | −124506.31284 | 4.5900 5.3066 | −0.008 | 0.0576 |
| Our DFT code | r2scan+rvv10 (spin) | 500 | Cu4Zn6Ni4Mn4Cl36 | 20.916 | 31 | −124506.30488 | 4.5956 5.3035 | −0.002 | 0.0607 |
| Our DFT code | r2scan+rvv10 (spin) | 500 | Cu4Zn6Ni4Mn4Cl36 | 20.916 | 31 | −124506.32198 | 4.5993 5.3007 | −0.013 | 0.0588 |
| Our DFT code | r2scan+rvv10 (spin) | 500 | Cu4Zn6Ni4Mn4Cl36 | 20.916 | 31 | −124506.33390 | 4.5166 5.3157 | −0.007 | 0.0651 |
| Our DFT code | r2scan+rvv10 (spin) | 500 | Cu4Zn6Ni4Mn4Cl36 | 20.916 | 31 | −124506.28517 | 4.5863 5.2946 | 0.003 | 0.0562 |
| Our DFT code | r2scan+rvv10 (spin) | 500 | Cu4Zn6Ni4Mn4Cl36 | 20.916 | 31 | −124506.32272 | 4.5100 5.3040 | −0.000 | 0.0510 |
| Our DFT code | r2scan+rvv10 (spin) | 500 | Cu4Zn6Ni4Mn4Cl36 | 20.916 | 31 | −124506.29847 | 4.5986 5.2897 | −0.005 | 0.0512 |
| Our DFT code | r2scan+rvv10 (spin) | 500 | Cu4Zn6Ni4Mn4Cl36 | 20.916 | 31 | −124506.31595 | 4.5867 5.3018 | −0.011 | 0.0485 |
| Our DFT code | r2scan+rvv10 (spin) | 500 | Cu4Zn6Ni4Mn4Cl36 | 20.916 | 31 | −124506.31704 | 4.6110 5.2930 | 0.025 | 0.0276 |
